# Thermal conductivity of the lattice: TiMn2Se4O2, polymorph F1

The DFT runs are in VASP (r²SCAN+rVV10).

The nominal charges in TiMn2Se4O2 are Ti +4, Mn +4, Se -2 and O -2.

Thermal conductivity of the lattice of polymorph F1, from three-phonon and isotope scattering in the learned potential (phono3py, relaxation times, with the terms between branches)
Polymorph F1's values are those of ordering F1-1 (P2_1, 18 atoms) alone. It stands for 100% of the weight at 300 K, which is its own and that of any other orderings that weren't calculated and are assigned to it. It is periodic, so disorder among the sites isn't included.
| T (K) | Mean over directions (W/(m K)) | Share from coherence between branches |
| --- | --- | --- |
| 100 | 4.60 | 3% |
| 200 | 2.27 | 9% |
| 300 | 1.66 | 16% |
| 600 | 1.08 | 33% |
| 900 | 0.884 | 45% |

At 300 K, in W/(m K)
| Mean | Error bar | Along a | Along b | Along c | Mean with 30 nm grains |
| --- | --- | --- | --- | --- | --- |
| 1.7 | ±0.3 | 1.47 | 2.06 | 1.41 | 1.08 |

Sources of the error bar of F1, added in quadrature
| Source | Arithmetic | Change (W/(m K)) |
| --- | --- | --- |
| Mesh, carried on to an endless one | (1.655 − 1.508)/(∛(420/140) − 1) | 0.332 |
| Range of the constants | 1.503 − 1.508 | −0.005 |

Diffusivity κ/C and effusivity √(κC) of F1, from the mean conductivity and the harmonic heat capacity
| T (K) | κ (W/(m K)) | C (MJ/(m³ K)) | Diffusivity (mm²/s) | Effusivity (W √s/(m² K)) |
| --- | --- | --- | --- | --- |
| 100 | 4.60 | 1.20 | 3.83 | 2350 |
| 300 | 1.66 | 1.93 | 0.858 | 1790 |
| 600 | 1.08 | 2.11 | 0.511 | 1500 |

The modes of F1 at 300 K, with medians weighted by the heat carried as particles
| Median frequency (THz) | Speed (km/s) | Lifetime (ps) | Mean free path (nm) |
| --- | --- | --- | --- |
| 1.2 | 2.07 | 11 | 24 |

Anharmonicity of F1
| T (K) | Width ÷ frequency, capped at 100%, mean by heat capacity | Heat capacity in overdamped modes | Anharmonic share of the rms force |
| --- | --- | --- | --- |
| 100 | 0.6% | 0.0% | 19% |
| 300 | 2.1% | 0.0% | 25% |
| 600 | 4.3% | 0.0% | 31% |

Limits and warnings
The bar is the mean's alone, and covers the mesh and the range of the third-order constants, but those constants weren't tested against DFT for F1. It doesn't cover the harmonic supercell's size, four-phonon scattering, the shift of frequencies with temperature or defects, which may matter more.
A screw axis or glide plane pairs bands on the zone's faces. Where the mesh has points there, their heat can be counted as coherence, so that share may be too high and the particle part too low. The total is hardly affected, but the figures for grains and free paths rest on the particle part.
The potential has no spins, so magnetic order, its heat capacity and its coupling to the lattice are left out.
No separate long-range electric term is added to the phonons, so the splitting of longitudinal from transverse optical modes is missing at Γ and rough near it.
The values are for a perfect crystal, and assume that the phase survives at each temperature.

Wall time and hardware
The test of anharmonicity, the third-order constants and phono3py's three runs, in the learned potential, for F1 (18 atoms in the cell): 339 s on one H100 and 20 CPU cores, both shared with up to five other calculations.




